# Powder patterns and thermal motion: MnAsTe4F, polymorph S26

DFT here is VASP in r²SCAN+rVV10.

The nominal charges in MnAsTe4F are Mn +4, As +5, Te -2 and F -1.

Conventional cell of polymorph S26 at 300 K, from DFT's static cell and the learned potential's expansion by zero-point and thermal motion together
| Space group | a (Å) | b | c | α (°) | β | γ |
| --- | --- | --- | --- | --- | --- | --- |
| P1 | 4.234 | 8.004 | 11.958 | 94.1 | 92.9 | 105.1 |

Its highest X-ray peaks from 2θ = 3.1° to 70°, simulated for a wavelength of 1.5406 Å and lines 0.12° wide, each given by the reflection that adds the most at its top
| h k l | d (Å) | 2θ (°) | Peak's height (highest = 100) |
| --- | --- | --- | --- |
| 1 −1 1 | 3.828 | 23.22 | 16 |
| 1 1 0 | 3.261 | 27.32 | 100 |
| −1 2 1 | 3.135 | 28.45 | 19 |
| 0 0 4 | 2.974 | 30.02 | 77 |
| 0 3 0 | 2.565 | 34.95 | 19 |
| 1 1 4 | 2.102 | 43.00 | 24 |

Mean square displacements in S26 at 300 K, in the learned potential (Å²)
| F | Mn | As | Te |
| --- | --- | --- | --- |
| 0.0187 | 0.0176 | 0.0192 | 0.0188 |

Limits and warnings
Texture, absorption, anomalous scattering and diffuse scattering are left out.
The peaks' angles have no error bar, since the learned potential's relaxed structure is too far from DFT's for their lines to be compared.
The neutron pattern is the nuclei's alone, with no magnetic lines.
For these phonons DFT's structure of S26 was relaxed afresh in the learned potential, which changed it by −1.8% in volume and up to 0.46 Å in an atom's place. Only the thermal motion and expansion come from the result, which can differ from the search's structure too.
With the force constants interpolated between the supercell's own wave vectors, S26 has imaginary modes down to 0.43i THz, which are left out of any sum that meets them. At q = (0, 0, 1/2) in the conventional cell's reciprocal axes, interpolation gives 0.43i THz, and a supercell that holds that wave vector gives 0.34 THz. So that mode is an artefact of the interpolation. False softness tends to overstate the atoms' thermal motion, and makes other values that hang on the lowest modes less sure.
In S26 40% of the rms force at 600 K isn't harmonic, so its values at that temperature and above are rough.
No separate long-range electric term is added to the phonons, so the splitting of longitudinal from transverse optical modes is missing at Γ and rough near it.
Fluorescence from Mn would raise the background at this wavelength (copper Kα₁).
